# Powder patterns and thermal motion: ScTl8FeBr12Cl2, polymorph S721

DFT here is VASP in r²SCAN+rVV10.

The nominal charges in ScTl8FeBr12Cl2 are Sc +3, Tl +1, Fe +3, Br -1 and Cl -1.

Conventional cell of polymorph S721 at 300 K, from DFT's static cell and the learned potential's expansion by zero-point and thermal motion together
| Space group | a (Å) | b | c | α (°) | β | γ |
| --- | --- | --- | --- | --- | --- | --- |
| P1 | 7.138 | 9.421 | 11.996 | 76.9 | 86.3 | 89.0 |

Its highest X-ray peaks from 2θ = 3.1° to 70°, simulated for a wavelength of 1.5406 Å and lines 0.12° wide, each given by the reflection that adds the most at its top, and how far the learned potential's own cell would shift that
| h k l | d (Å) | 2θ (°) | Peak's height (highest = 100) | Shift in 2θ (°) |
| --- | --- | --- | --- | --- |
| 1 1 −2 | 3.716 | 23.93 | 39 | 0.10 |
| 1 −1 3 | 3.071 | 29.05 | 40 | 0.20 |
| 0 3 2 | 3.002 | 29.73 | 41 | 0.10 |
| −2 1 2 | 2.912 | 30.68 | 100 | 0.21 |
| 2 2 0 | 2.817 | 31.74 | 84 | 0.23 |
| 0 3 3 | 2.721 | 32.88 | 57 | 0.14 |

Mean square displacements in S721 at 300 K, in the learned potential (Å²)
| Cl | Sc | Fe | Br | Tl |
| --- | --- | --- | --- | --- |
| 0.0298 | 0.0207 | 0.0221 | 0.0350 | 0.0449 |

Limits and warnings
Texture, absorption, anomalous scattering and diffuse scattering are left out.
The neutron pattern is the nuclei's alone, with no magnetic lines.
With the force constants interpolated between the supercell's own wave vectors, S721 has imaginary modes down to 0.12i THz, which are left out of any sum that meets them. At q = (0, 0, −1/3) in the conventional cell's reciprocal axes, interpolation gives 0.12i THz, and a supercell that holds that wave vector gives 0.19 THz. So that mode is an artefact of the interpolation.
In S721 47% of the rms force at 300 K isn't harmonic, so its values at that temperature and above are rough.
No separate long-range electric term is added to the phonons, so the splitting of longitudinal from transverse optical modes is missing at Γ and rough near it.
Fluorescence from Fe would raise the background at this wavelength (copper Kα₁).
